# Excerpts of the magnetic runs: Fe3Si4Se12F (part 1 of 4)

The nominal charges in Fe3Si4Se12F are Fe +3, Si +4, Se -2 and F -1.

Starting structure, polymorph F3 (state F3-1), as r²SCAN+rVV10 relaxed it
atoms  volume (Å³ an atom)
20     24.389

Our DFT code, linear response in r²SCAN+U, polymorph F3, in a first state, with U in = Fe 4.0 eV, cell repeated 2×1×1
Crystal: 40 atoms, lattice volume = 975.556 Å³
Fe (atom 5 and its equivalents): n₀ = 6.3650, χ₀ = -0.2050 eV⁻¹, χ = -0.1005 eV⁻¹, U = 5.033 eV
Fe (atom 6 and its equivalents): n₀ = 6.3191, χ₀ = -0.1392 eV⁻¹, χ = -0.0860 eV⁻¹, U = 4.434 eV
Fe (atom 7 and its equivalents): n₀ = 6.1808, χ₀ = -0.3865 eV⁻¹, χ = -0.1459 eV⁻¹, U = 4.250 eV

Our DFT code, linear response in r²SCAN+U, polymorph F3, in the lowest state of the search below, with U in = Fe 4.57 eV, cell repeated 2×1×1
Crystal: 40 atoms, lattice volume = 975.556 Å³
Fe (atom 5 and its equivalents): n₀ = 6.3840, χ₀ = -0.1947 eV⁻¹, χ = -0.0974 eV⁻¹, U = 5.128 eV
Fe (atom 6 and its equivalents): n₀ = 6.3056, χ₀ = -0.1272 eV⁻¹, χ = -0.0825 eV⁻¹, U = 4.260 eV
Fe (atom 7 and its equivalents): n₀ = 6.3972, χ₀ = -0.2157 eV⁻¹, χ = -0.1007 eV⁻¹, U = 5.291 eV



Occupation-matrix control in r²SCAN+U, polymorph F3, Fe with 6 electrons on two of the cell's three Fe ions, over which the whole cell's energy is shared, while the others start as they last ended: 9 of 9 starts converged (the shell has 5 high-spin fillings), and the lowest 9 are listed. Heights are counted from the state that the search began with, which lies below them all
start                         above lowest (eV an ion)  gap (eV)  moments (μB)
↑ z2 xz yz x2-y2 xy, ↓ z2     0.0004                    0.00      Fe |m| 3.36 to 3.61
↑ z2 xz yz x2-y2 xy, ↓ yz     0.0011                    0.00      Fe |m| 3.36 to 3.61
↑ z2 xz yz x2-y2 xy, ↓ xz     0.0020                    0.00      Fe |m| 3.36 to 3.62
↑ z2 xz yz x2-y2 xy, ↓ xy     0.1911                    0.00      Fe |m| 3.33 to 3.69 Se |m| 0.00 to 0.11
↑ z2 xz yz xy, ↓ yz xy        0.4850                    0.00      Fe |m| 2.23 to 3.27 Se |m| 0.00 to 0.27
↑ z2 xz yz xy, ↓ xz xy        0.4851                    0.00      Fe |m| 2.23 to 3.27 Se |m| 0.00 to 0.27
↑ z2 xz yz x2-y2 xy, ↓ x2-y2  0.6511                    0.00      Fe |m| 3.67 to 3.75 Se |m| 0.01 to 0.23
↑ xz yz xy, ↓ xz yz xy        1.1111                    0.00      Fe |m| 0.03 to 3.59
↑ z2 xz xy, ↓ z2 xz xy        1.1228                    0.00      Fe |m| 0.04 to 3.60

Occupation-matrix control in r²SCAN+U, polymorph F3, Fe with 5 electrons on one of the cell's three Fe ions, over which the whole cell's energy is shared, while the others start as they last ended: 5 of 5 starts converged (the shell has 1 high-spin filling), and the lowest 5 are listed
start                        above lowest (eV an ion)  gap (eV)  moments (μB)
↑ xz yz xy, ↓ xz xy          0.0000                    0.00      Fe |m| 3.17 to 3.51 Se |m| 0.00 to 0.25
↑ z2 xz yz xy, ↓ xy          0.0005                    0.00      Fe |m| 3.17 to 3.51 Se |m| 0.00 to 0.25
↑ z2 xz yz xy, ↓ xz          0.0008                    0.00      Fe |m| 3.17 to 3.51 Se |m| 0.00 to 0.25
↑ z2 xz yz x2-y2 xy, ↓ none  0.0216                    0.00      Fe |m| 3.36 to 3.61
↑ xz yz xy, ↓ yz xy          0.8541                    0.00      Fe |m| 2.23 to 3.50 Se |m| 0.01 to 0.34

The routes to the ground state at that U, polymorph F3. Each is named for its start, which the run is free to leave. The fillings tried have the nominal charge's count of electrons, or one within an electron of it. Where none of them beat the state that the search began with, an element's lowest filling is that state's
route                          E (eV)         gap (eV)  moments (μB)
lowest of all                  -82564.18807   0.0       Fe +3.30,+3.51,-3.31 Se |m| 0.00 to 0.19
each element's lowest filling  -82564.09928   0.0       Fe +3.32,+3.51,+3.21 Se |m| 0.00 to 0.19
Our code's search              -82564.18807   0.0       Fe +3.30,+3.51,-3.31 Se |m| 0.00 to 0.19
U-ramping                      not converged            none

Unlike fillings after relaxation of the cell and atoms in r²SCAN+U+D4, polymorph F3. The spin orders are calculated on filling 2
state      atoms  volume (Å³ an atom)  space group  E (eV)        gap (eV)  moments (μB)
filling 1  20     25.401               Cm           -82567.09236  0.0       Fe +3.51,+3.57,+3.36 Se |m| 0.00 to 0.24
filling 2  20     25.446               P1           -82567.1667   0.0       Fe +3.53,+3.60,+3.70
filling 3  20     25.388               Cm           -82567.09377  0.0       Fe +3.51,+3.58,+3.36 Se |m| 0.00 to 0.24

The same in HSE06+D4, polymorph F3
state      E (eV)        gap (eV)  moments (μB)
filling 2  -82451.01282  0.0       Fe +3.53,+3.51,+3.63 Se |m| 0.00 to 0.11
filling 3  -82450.69263  0.0       Fe +3.50,+3.49,+3.22 Se |m| 0.00 to 0.22

The primitive cell to which the supercells and wavevectors below refer, and its spins, polymorph F3
a =   3.5498   0.0013  -0.0029  (Å; length 3.550)
b =   0.0050  12.5574   0.0475  (Å; length 12.558)
c =  -1.7865   5.7641  11.4402  (Å; length 12.934)
element  fractional position   moment (μB)
Fe       0.4171 0.7021 0.3098  +3.53
Fe       0.3467 0.2744 0.1836  +3.60
Fe       0.8931 0.9412 0.2798  +3.70


The order that is called the lowest from here on, polymorph F3
uudddu in 100/010/002
By total energy a primitive cell, a run in another supercell lies below it, because the two supercells' parallel starts differ by more than its lead over that run. That can come from their k-meshes, or from a parallel start trapped in a higher state, which would flatter its supercell's orders, so this order may not be the lowest.

Orders of polymorph F3 that are left out of that ranking and of the fit
supercell    spins         above parallel (meV a primitive cell)  why
101/011/002  uddduu        -21.378                                A shell's filling changed, in it or in its cell's parallel start.
101/011/002  uudddu        -20.004                                A shell's filling changed, in it or in its cell's parallel start.
102/010/003  uuuuudddd     26.420                                 A shell's filling changed, in it or in its cell's parallel start.
101/012/004  uduudddudduu  51.495                                 A shell's filling changed, in it or in its cell's parallel start.
102/010/003  uuuuddddu     24.446                                 A shell's filling changed, in it or in its cell's parallel start.
102/010/003  uudduuudu     10.288                                 A shell's filling changed, in it or in its cell's parallel start.
101/012/003  uuuuddddu     -16.316                                A shell's filling changed, in it or in its cell's parallel start.
101/012/003  uduudddud     -4.663                                 A shell's filling changed, in it or in its cell's parallel start.
101/010/002  uddduu        -30.766                                A shell's filling changed, in it or in its cell's parallel start.
101/010/002  uudddu        -27.781                                A shell's filling changed, in it or in its cell's parallel start.
101/012/003  uudduuudd     -16.606                                A shell's filling changed, in it or in its cell's parallel start.
101/012/003  uududdddu     -28.429                                A shell's filling changed, in it or in its cell's parallel start.
101/010/004  uduudddudduu  36.271                                 A shell's filling changed, in it or in its cell's parallel start.
101/010/004  uuuuuddddddu  54.563                                 A shell's filling changed, in it or in its cell's parallel start.





Classical Monte Carlo on the fitted couplings, without anisotropy, polymorph F3. Those that aren't determined keep the damped fit's own values. The order parameter m is the root of the spins' share in their strongest wavevector, and the other columns are the largest cell's. χ is from the net moment's mean square with nothing subtracted, so in a cell with a net moment it grows with the cell
T (K)  m, 576 spins  m, 1728 spins  m, 4608 spins  C (k_B a spin)  χ (μB/T a spin)  net moment / saturation  wavevector
2      0.597         0.506          0.512          1.00            0.185            0.005                    0.5 0 0.125
6.92   0.577         0.565          0.532          0.91            0.19             0.009                    0.5 0 0.5
9.18   0.615         0.585          0.457          0.84            0.32             0.014                    0.5 0 0.25
11.3   0.658         0.563          0.442          1.00            0.286            0.014                    0.5 0 0.375
15.1   0.574         0.570          0.505          1.01            0.282            0.016                    0.5 0 0.375
20     0.552         0.445          0.436          0.98            0.141            0.013                    0.5 0 0.125
24.7   0.500         0.422          0.393          1.13            0.104            0.013                    0.5 0 0.375
32.8   0.437         0.381          0.403          1.29            0.0669           0.012                    0.5 0 0.375
43.5   0.403         0.308          0.292          0.95            0.071            0.014                    0.5 0 0.375
53.8   0.366         0.278          0.233          0.94            0.0455           0.013                    0.5 0 0.375
71.4   0.328         0.240          0.184          1.32            0.0361           0.013                    0.5 0 0.375
88.3   0.297         0.207          0.148          1.36            0.0291           0.013                    0.5 0.125 0
117    0.245         0.161          0.105          0.87            0.0194           0.012                    0.5 0.125 0.5
150    0.206         0.131          0.085          0.72            0.0166           0.013                    0.5 0.125 0.125
192    0.181         0.112          0.073          0.34            0.0132           0.013                    0.5 0.125 0.125

Peaks in that Monte Carlo, polymorph F3
spins  peak of m's variance (K)  maximum of smoothed C (K)  its height (k_B a spin)
576    11.24                     5                          1.19
1728   33.77                     94.8                       1.30
4608   6.48                      82.3                       1.37
peak of m's variance for 8 sets of couplings drawn from the fit's errors, each cooled through half as many temperatures, 576 spins (K): 14.1, 23.67, 32.99, 47.6, 9.88, 70.87, 12.93, 23.51
their standard deviation (K): 20.76
m at the lowest temperature (2 K), from the smallest cell to the largest: 0.597, 0.506, 0.512
the largest cell's strongest wavevector at the 4 temperatures below the peak: 0.5 0 0.125 at 3; 0.5 0 0.5 at 1
its highest m there: 0.545, too low to establish an order with one wavevector
m stays large well above the peak of its variance, so that peak may lie below the temperature at which the order is lost

The lowest order after its own relaxation in r²SCAN+U+D4, polymorph F3. A supercell has its own k-mesh, so this energy doesn't compare with the primitive cell's
state         atoms  volume (Å³ an atom)  space group  E (eV)        gap (eV)  moments (μB)
lowest order  40     25.449               P1           -165134.4492  0.0       Fe +3.48,+3.57,-3.66,-3.48,-3.57,+3.66 Se |m| 0.00 to 0.24



Our DFT code, the lowest of the runs with spin–orbit coupling, polymorph F3. Fully relativistic potentials give this energy a zero of its own.
  R²SCAN+U gives a shell that isn't half full too little orbital moment, in an f shell by several times, so its orbital and total
  moments here are unreliable
Magnetization: |M| = 0.0001 μB,  M = (-0.0001, +0.0001, +0.0000) μB
E sigma→0 (E₀):  -165041.945083 eV
--- Hubbard shell moments (per corrected site; Tr N in electrons; μ in μ_B) ---
  shell 0 (Fe): Tr N=6.3111  μ_S=(-0.0004, +3.5714, -0.0012)  μ_L=(-0.0045, +0.0542, -0.0019)  μ=(-0.0049, +3.6256, -0.0032)
  shell 1 (Fe): Tr N=6.2841  μ_S=(+0.0001, +3.6514, -0.0001)  μ_L=(+0.0009, +0.0612, +0.0067)  μ=(+0.0010, +3.7126, +0.0066)
  shell 2 (Fe): Tr N=6.1471  μ_S=(-0.0002, -3.7156, -0.0013)  μ_L=(-0.0008, -0.0730, -0.0098)  μ=(-0.0009, -3.7886, -0.0111)
  shell 3 (Fe): Tr N=6.3111  μ_S=(+0.0004, -3.5714, +0.0012)  μ_L=(+0.0045, -0.0542, +0.0019)  μ=(+0.0049, -3.6256, +0.0031)
  shell 4 (Fe): Tr N=6.2842  μ_S=(-0.0001, -3.6513, +0.0001)  μ_L=(-0.0010, -0.0612, -0.0067)  μ=(-0.0011, -3.7125, -0.0066)
  (the other shells' lines are left out)

On the structure relaxed in HSE06+D4, polymorph F3 (40 atoms, Cm, 24.045 Å³ an atom). The gaps are between the points of a coarse k-mesh, and so are upper limits
method and order          E (eV)         gap (eV)  net moment (μB)  moments (μB)
HSE06+D4, lowest order    -164903.02679  0.0       0.0              Fe +3.62,+3.43,-3.66,-3.62,-3.43,+3.66
HSE06+D4, parallel spins  -164902.05486  0.0       22.7             Fe +3.63,+3.44,+3.34,+3.63,+3.44,+3.34 Se |m| 0.00 to 0.12

The lowest order's own cell after that relaxation, and its moments over 0.3 μB, polymorph F3
a =   3.5196  -0.0004   0.0017  (Å; length 3.520)
b =  -0.0006  12.2938   0.0787  (Å; length 12.294)
c =   0.0007  -0.9474  22.2227  (Å; length 22.243)
element  fractional position   moment (μB)
Fe       0.2561 0.8768 0.1429  +3.62
Fe       0.2564 0.3667 0.0966  +3.43
Fe       0.7562 0.0815 0.1382  -3.66
Fe       0.7561 0.3768 0.6429  -3.62
Fe       0.7564 0.8667 0.5966  -3.43
Fe       0.2562 0.5815 0.6382  +3.66

Starting structure, polymorph S18, from a relaxation in r²SCAN+rVV10 that didn't meet its tolerances
atoms  volume (Å³ an atom)
40     24.622

Our DFT code, linear response in r²SCAN+U, polymorph S18, in a first state, with U in = Fe 4.0 eV, cell repeated 1×1×1
Crystal: 40 atoms, lattice volume = 984.890 Å³
Fe (atom 10 and its equivalents): n₀ = 6.3247, χ₀ = -0.1891 eV⁻¹, χ = -0.0996 eV⁻¹, U = 4.710 eV
Fe (atom 11 and its equivalents): n₀ = 6.3202, χ₀ = -0.1486 eV⁻¹, χ = -0.0891 eV⁻¹, U = 4.494 eV
Fe (atom 12 and its equivalents): n₀ = 6.2233, χ₀ = -0.4058 eV⁻¹, χ = -0.1524 eV⁻¹, U = 4.060 eV
Fe (atom 13 and its equivalents): n₀ = 6.3574, χ₀ = -0.2594 eV⁻¹, χ = -0.1153 eV⁻¹, U = 4.770 eV
Fe (atom 14 and its equivalents): n₀ = 6.3183, χ₀ = -0.1484 eV⁻¹, χ = -0.0891 eV⁻¹, U = 4.479 eV
Fe (atom 15 and its equivalents): n₀ = 6.3060, χ₀ = -0.1885 eV⁻¹, χ = -0.1027 eV⁻¹, U = 4.396 eV

Our DFT code, linear response in r²SCAN+U, polymorph S18, in the lowest state of the search below, with U in = Fe 4.48 eV, cell repeated 1×1×1
Crystal: 40 atoms, lattice volume = 984.890 Å³
Fe (atom 10 and its equivalents): n₀ = 6.3138, χ₀ = -0.1699 eV⁻¹, χ = -0.0944 eV⁻¹, U = 4.670 eV
Fe (atom 11 and its equivalents): n₀ = 6.3058, χ₀ = -0.1365 eV⁻¹, χ = -0.0850 eV⁻¹, U = 4.440 eV
Fe (atom 12 and its equivalents): n₀ = 6.2086, χ₀ = -0.3841 eV⁻¹, χ = -0.1494 eV⁻¹, U = 4.056 eV
Fe (atom 13 and its equivalents): n₀ = 6.3423, χ₀ = -0.2341 eV⁻¹, χ = -0.1101 eV⁻¹, U = 4.763 eV
Fe (atom 14 and its equivalents): n₀ = 6.3039, χ₀ = -0.1361 eV⁻¹, χ = -0.0849 eV⁻¹, U = 4.424 eV
Fe (atom 15 and its equivalents): n₀ = 6.2931, χ₀ = -0.1682 eV⁻¹, χ = -0.0966 eV⁻¹, U = 4.384 eV



Occupation-matrix control in r²SCAN+U, polymorph S18, Fe with 6 electrons on five of the cell's six Fe ions, over which the whole cell's energy is shared, while the others start as they last ended: 9 of 9 starts converged (the shell has 5 high-spin fillings), and the lowest 9 are listed
start                         above lowest (eV an ion)  gap (eV)  moments (μB)
↑ z2 xz yz x2-y2 xy, ↓ yz     0.0000                    0.00      Fe |m| 3.41 to 3.64 Se |m| 0.00 to 0.14
↑ z2 xz yz x2-y2 xy, ↓ z2     0.0000                    0.00      Fe |m| 3.41 to 3.64 Se |m| 0.00 to 0.14
↑ z2 xz yz x2-y2 xy, ↓ xz     0.0005                    0.00      Fe |m| 3.41 to 3.64 Se |m| 0.00 to 0.14
↑ z2 xz yz x2-y2 xy, ↓ xy     0.0331                    0.00      Fe |m| 3.35 to 3.51 Se |m| 0.00 to 0.15
↑ z2 xz yz x2-y2 xy, ↓ x2-y2  0.0938                    0.00      Fe |m| 3.48 to 3.84 Se |m| 0.01 to 0.19
↑ z2 xz yz xy, ↓ xz xy        0.6247                    0.00      Fe |m| 2.17 to 3.39 Se |m| 0.00 to 0.25
↑ z2 xz yz xy, ↓ yz xy        0.6503                    0.00      Fe |m| 2.17 to 3.37 Se |m| 0.00 to 0.26
↑ z2 yz xy, ↓ z2 yz xy        1.0016                    0.00      Fe |m| 0.01 to 3.60 Se |m| 0.00 to 0.19
↑ xz yz xy, ↓ xz yz xy        1.2324                    0.00      Fe |m| 0.03 to 3.60 Se |m| 0.00 to 0.12

Occupation-matrix control in r²SCAN+U, polymorph S18, Fe with 5 electrons on one of the cell's six Fe ions, over which the whole cell's energy is shared, while the others start as they last ended: 5 of 5 starts converged (the shell has 1 high-spin filling), and the lowest 5 are listed
start                        above lowest (eV an ion)  gap (eV)  moments (μB)
↑ z2 xz yz x2-y2 xy, ↓ none  0.0000                    0.00      Fe |m| 3.41 to 3.64 Se |m| 0.00 to 0.14
↑ z2 xz x2-y2 xy, ↓ z2       0.1703                    0.00      Fe |m| 3.33 to 3.51 Se |m| 0.00 to 0.16
↑ z2 x2-y2 xy, ↓ z2 x2-y2    0.1703                    0.00      Fe |m| 3.33 to 3.51 Se |m| 0.00 to 0.16
↑ z2 yz x2-y2, ↓ z2 x2-y2    0.1703                    0.00      Fe |m| 3.33 to 3.51 Se |m| 0.00 to 0.16
↑ z2 yz x2-y2 xy, ↓ z2       0.2508                    0.00      Fe |m| 3.33 to 3.51 Se |m| 0.00 to 0.17

Our DFT code, U-ramping in r²SCAN+U, polymorph S18 (some columns)
ramp step   1: up U = 0.0000 eV  F+E_penalty+E_count = -165138.45932064 eV  (n_scf = 48, accepted)
ramp step   2: up U = 0.2500 eV  F+E_penalty+E_count = -165137.79274871 eV  (n_scf = 27, accepted)
ramp step   3: up U = 0.5000 eV  F+E_penalty+E_count = -165137.14733731 eV  (n_scf = 28, accepted)
ramp step   4: up U = 1.0000 eV  F+E_penalty+E_count = -165135.91333827 eV  (n_scf = 32, accepted)
ramp step   5: up U = 1.5000 eV  F+E_penalty+E_count = -165134.75167400 eV  (n_scf = 36, accepted)
ramp step   6: up U = 2.2500 eV  F+E_penalty+E_count = -165133.14968437 eV  (n_scf = 47, rejected: om_jump)
ramp step   7: up U = 1.8750 eV  F+E_penalty+E_count = -165133.92949394 eV  (n_scf = 39, accepted)
ramp step   8: up U = 2.2500 eV  F+E_penalty+E_count = -165133.14968437 eV  (n_scf = 40, accepted)
ramp step   9: up U = 3.0000 eV  F+E_penalty+E_count = -165131.70553681 eV  (n_scf = 48, rejected: om_jump)
ramp step  10: up U = 2.6250 eV  F+E_penalty+E_count = -165132.40959388 eV  (n_scf = 42, accepted)
ramp step  11: up U = 3.0000 eV  F+E_penalty+E_count = -165131.70553680 eV  (n_scf = 45, accepted)
ramp step  12: up U = 3.7500 eV  F+E_penalty+E_count = -165130.39220501 eV  (n_scf = 55, rejected: om_jump)
ramp step  13: up U = 3.3750 eV  F+E_penalty+E_count = -165131.03404450 eV  (n_scf = 46, accepted)
ramp step  14: up U = 3.7500 eV  F+E_penalty+E_count = -165130.39220500 eV  (n_scf = 48, accepted)
(the later steps, up to the full U, are left out; the next table has where the ramp ended)

The routes to the ground state at that U, polymorph S18. Each is named for its start, which the run is free to leave. The fillings tried have the nominal charge's count of electrons, or one within an electron of it. Where none of them beat the state that the search began with, an element's lowest filling is that state's
route                          E (eV)         gap (eV)  moments (μB)
lowest of all                  -165129.21893  0.0       Fe +3.47,+3.51,+3.64,+3.41,+3.51,+3.46 Se |m| 0.00 to 0.14
each element's lowest filling  -165129.21651  0.0       Fe +3.47,+3.51,+3.64,+3.41,+3.51,+3.46 Se |m| 0.00 to 0.14
Our code's search              -165129.2189   0.0       Fe +3.47,+3.51,+3.64,+3.41,+3.51,+3.46 Se |m| 0.00 to 0.14
U-ramping                      -165129.21893  0.0       Fe +3.47,+3.51,+3.64,+3.41,+3.51,+3.46 Se |m| 0.00 to 0.14

Unlike fillings after relaxation of the cell and atoms in r²SCAN+U+D4, polymorph S18. The spin orders are calculated on filling 2
state      atoms  volume (Å³ an atom)  space group  E (eV)         gap (eV)  moments (μB)
filling 1  40     25.571               P1           -165134.82342  0.0       Fe +3.56,+3.58,+3.71,+3.48,+3.58,+3.59 Se |m| 0.00 to 0.14
filling 2  40     25.571               P1           -165134.82343  0.0       Fe +3.56,+3.58,+3.71,+3.48,+3.58,+3.59 Se |m| 0.00 to 0.14
filling 3  40     25.773               P1           -165134.6639   0.0       Fe +3.50,+3.58,+3.47,+3.47,+3.58,+3.50 Se |m| 0.00 to 0.30

The same in HSE06+D4, polymorph S18
state      E (eV)         gap (eV)  moments (μB)
filling 2  -164902.95735  0.0       Fe +3.50,+3.51,+3.72,+3.35,+3.52,+3.50 Se |m| 0.00 to 0.13
filling 3  -164902.25732  0.0       Fe +3.41,+3.52,+3.36,+3.36,+3.52,+3.38 Se |m| 0.00 to 0.25

The primitive cell to which the supercells and wavevectors below refer, and its spins, polymorph S18
a =   7.0516   0.0078   0.0200  (Å; length 7.052)
b =   1.8084  12.5739   0.2286  (Å; length 12.705)
c =   1.8462   6.2623  11.6540  (Å; length 13.358)
element  fractional position   moment (μB)
Fe       0.5139 0.3182 0.7048  +3.56
Fe       0.6682 0.1859 0.2900  +3.58
Fe       0.2074 0.2863 0.9134  +3.71
Fe       0.0200 0.3141 0.7020  +3.48
Fe       0.1548 0.1864 0.2887  +3.58
Fe       0.7290 0.2940 0.9183  +3.58

Collinear spin orders in r²SCAN+U, polymorph S18: the lowest 14 of 38, each against parallel spins in its own supercell (rows of the matrix on the primitive cell)
supercell    spins         above parallel (meV a primitive cell)  gap (eV)
100/010/001  uuudud        -68.245                                0.00
100/010/001  uddddu        -66.718                                0.00
100/010/002  uuuuuudddddd  -33.215                                0.00
100/010/001  uduudu        -32.827                                0.00
100/020/001  uduudududdud  -32.320                                0.00
100/011/002  uuuuuudddddd  -31.382                                0.00
100/010/001  uuuddd        -10.973                                0.00
100/010/001  uddduu        -9.616                                 0.00
100/010/002  uduudududdud  5.786                                  0.00
100/020/001  uuduuddduddu  5.814                                  0.00
100/010/001  uuduud        5.962                                  0.00
100/011/002  udduddduuduu  6.346                                  0.00
100/010/001  udddud        26.723                                 0.00
100/010/002  uuduuddduddu  46.892                                 0.00

The order that is called the lowest from here on, polymorph S18
uuudud in 100/010/001





Classical Monte Carlo on the fitted couplings, without anisotropy, polymorph S18. Those that aren't determined keep the damped fit's own values. The order parameter m is the root of the spins' share in their strongest wavevector, and the other columns are the largest cell's. χ is from the net moment's mean square with nothing subtracted, so in a cell with a net moment it grows with the cell
T (K)  m, 576 spins  m, 1728 spins  m, 4608 spins  C (k_B a spin)  χ (μB/T a spin)  net moment / saturation  wavevector
12.5   0.724         0.761          0.774          1.00            0.103            0.009                    0 0 0.5
16.6   0.623         0.605          0.643          0.88            0.122            0.011                    0 0.125 0.5
20.5   0.642         0.548          0.558          0.94            0.139            0.014                    0 0.125 0.5
27.2   0.592         0.495          0.579          0.97            0.138            0.015                    0 0 0.5
36.1   0.523         0.436          0.440          1.16            0.135            0.018                    0 0.125 0.5
47.9   0.448         0.366          0.310          1.05            0.168            0.023                    0 0.25 0.5
59.2   0.420         0.329          0.265          1.18            0.162            0.024                    0 0.25 0.5
77     0.359         0.253          0.183          1.51            0.155            0.028                    0 0.375 0.5
97.1   0.305         0.201          0.134          1.31            0.0981           0.025                    0 0.125 0.5
129    0.246         0.151          0.098          0.70            0.0557           0.022                    0 0 0.375
159    0.219         0.136          0.087          0.41            0.0383           0.020                    0 0.375 0.25

Peaks in that Monte Carlo, polymorph S18
spins  peak of m's variance (K)  maximum of smoothed C (K)  its height (k_B a spin)
576    12.68                     97.1                       1.46
1728   15.82                     77                         1.45
4608   41.07                     73.2                       1.56
peak of m's variance for 8 sets of couplings drawn from the fit's errors, each cooled through half as many temperatures, 576 spins (K): 95.91, 55.42, 103.29, 57.54, 74.97, 41.72, 53.17, 29.06
their standard deviation (K): 25.72
m at the lowest temperature (2 K), from the smallest cell to the largest: 0.925, 0.955, 0.965
the largest cell's strongest wavevector at the 35 temperatures below the peak: 0 0 0.5 at 24; 0 0.125 0.5 at 11
its highest m there: 0.965

The lowest order after its own relaxation in r²SCAN+U+D4, polymorph S18
state         atoms  volume (Å³ an atom)  space group  E (eV)         gap (eV)  moments (μB)
lowest order  40     25.493               P1           -165135.05194  0.0       Fe +3.54,+3.57,+3.72,-3.53,+3.58,-3.71



Our DFT code, the lowest of the runs with spin–orbit coupling, polymorph S18. Fully relativistic potentials give this energy a zero of its own.
  R²SCAN+U gives a shell that isn't half full too little orbital moment, in an f shell by several times, so its orbital and total
  moments here are unreliable
Magnetization: |M| = 7.9963 μB,  M = (+0.0061, -5.6523, +5.6562) μB
E sigma→0 (E₀):  -165042.513343 eV
--- Hubbard shell moments (per corrected site; Tr N in electrons; μ in μ_B) ---
  shell 0 (Fe): Tr N=6.2867  μ_S=(-0.0023, -2.5617, +2.5598)  μ_L=(-0.0076, -0.0435, +0.0353)  μ=(-0.0099, -2.6051, +2.5951)
  shell 1 (Fe): Tr N=6.2878  μ_S=(-0.0011, -2.5795, +2.5775)  μ_L=(-0.0048, -0.0501, +0.0340)  μ=(-0.0060, -2.6296, +2.6115)
  shell 2 (Fe): Tr N=6.1498  μ_S=(+0.0005, -2.6854, +2.6839)  μ_L=(-0.0029, -0.0579, +0.0559)  μ=(-0.0024, -2.7433, +2.7398)
  shell 3 (Fe): Tr N=6.2992  μ_S=(+0.0022, +2.5495, -2.5478)  μ_L=(+0.0077, +0.0441, -0.0366)  μ=(+0.0099, +2.5936, -2.5844)
  shell 4 (Fe): Tr N=6.2832  μ_S=(-0.0010, -2.5840, +2.5827)  μ_L=(+0.0041, -0.0503, +0.0352)  μ=(+0.0031, -2.6343, +2.6178)
  (the other shells' lines are left out)

On the structure relaxed in HSE06+D4, polymorph S18 (40 atoms, P1, 23.793 Å³ an atom). The gaps are between the points of a coarse k-mesh, and so are upper limits
method and order          E (eV)         gap (eV)  net moment (μB)  moments (μB)
HSE06+D4, lowest order    -164904.24922  0.0       7.0              Fe +3.41,+3.45,+3.60,-3.40,+3.47,-3.60
HSE06+D4, parallel spins  -164903.20772  0.0       23.0             Fe +3.45,+3.46,+3.64,+3.36,+3.47,+3.35 Se |m| 0.00 to 0.11

The lowest order's own cell after that relaxation, and its moments over 0.3 μB, polymorph S18
a =   6.9830  -0.0151   0.0036  (Å; length 6.983)
b =   1.7491  12.2973   0.1763  (Å; length 12.422)
c =   1.7812   6.0859  11.1671  (Å; length 12.842)
element  fractional position   moment (μB)
Fe       0.5132 0.3143 0.7171  +3.41
Fe       0.6659 0.1888 0.2817  +3.45
Fe       0.2158 0.2833 0.9122  +3.60
Fe       0.0191 0.3179 0.7084  -3.40
Fe       0.1512 0.1872 0.2851  +3.47
Fe       0.7525 0.2851 0.9106  -3.60

Starting structure, polymorph S2, from a relaxation in r²SCAN+rVV10 that didn't meet its tolerances
atoms  volume (Å³ an atom)
40     23.803

Our DFT code, linear response in r²SCAN+U, polymorph S2, in a first state, with U in = Fe 4.0 eV, cell repeated 2×1×1
Crystal: 80 atoms, lattice volume = 1904.239 Å³
Fe (atom 10 and its equivalents): n₀ = 6.3539, χ₀ = -0.2029 eV⁻¹, χ = -0.1019 eV⁻¹, U = 4.858 eV
Fe (atom 11 and its equivalents): n₀ = 6.3106, χ₀ = -0.1673 eV⁻¹, χ = -0.0916 eV⁻¹, U = 4.929 eV
Fe (atom 12 and its equivalents): n₀ = 6.1982, χ₀ = -0.4093 eV⁻¹, χ = -0.1471 eV⁻¹, U = 4.344 eV
Fe (atom 13 and its equivalents): n₀ = 6.3513, χ₀ = -0.1977 eV⁻¹, χ = -0.1009 eV⁻¹, U = 4.819 eV
Fe (atom 14 and its equivalents): n₀ = 6.3108, χ₀ = -0.1677 eV⁻¹, χ = -0.0920 eV⁻¹, U = 4.905 eV
Fe (atom 15 and its equivalents): n₀ = 6.2003, χ₀ = -0.4062 eV⁻¹, χ = -0.1454 eV⁻¹, U = 4.404 eV

Our DFT code, linear response in r²SCAN+U, polymorph S2, in the lowest state of the search below, with U in = Fe 4.71 eV, cell repeated 2×1×1
Crystal: 80 atoms, lattice volume = 1904.239 Å³
Fe (atom 10 and its equivalents): n₀ = 6.3554, χ₀ = -0.1933 eV⁻¹, χ = -0.0997 eV⁻¹, U = 4.854 eV
Fe (atom 11 and its equivalents): n₀ = 6.2924, χ₀ = -0.1410 eV⁻¹, χ = -0.0858 eV⁻¹, U = 4.553 eV
Fe (atom 12 and its equivalents): n₀ = 6.3930, χ₀ = -0.2254 eV⁻¹, χ = -0.1053 eV⁻¹, U = 5.049 eV
Fe (atom 13 and its equivalents): n₀ = 6.3512, χ₀ = -0.1884 eV⁻¹, χ = -0.0986 eV⁻¹, U = 4.828 eV
Fe (atom 14 and its equivalents): n₀ = 6.2934, χ₀ = -0.1427 eV⁻¹, χ = -0.0863 eV⁻¹, U = 4.578 eV
Fe (atom 15 and its equivalents): n₀ = 6.3940, χ₀ = -0.2261 eV⁻¹, χ = -0.1054 eV⁻¹, U = 5.056 eV



Occupation-matrix control in r²SCAN+U, polymorph S2, Fe with 6 electrons on four of the cell's six Fe ions, over which the whole cell's energy is shared, while the others start as they last ended: 9 of 9 starts converged (the shell has 5 high-spin fillings), and the lowest 9 are listed
start                         above lowest (eV an ion)  gap (eV)  moments (μB)
↑ z2 xz yz x2-y2 xy, ↓ z2     0.0000                    0.00      Fe |m| 3.40 to 3.59
↑ z2 xz yz x2-y2 xy, ↓ yz     0.0010                    0.00      Fe |m| 3.41 to 3.59
↑ z2 xz yz x2-y2 xy, ↓ xz     0.0012                    0.00      Fe |m| 3.41 to 3.59
↑ z2 xz yz x2-y2 xy, ↓ x2-y2  0.1791                    0.00      Fe |m| 3.48 to 3.80 Se |m| 0.00 to 0.25
↑ z2 xz yz x2-y2 xy, ↓ xy     0.1988                    0.00      Fe |m| 3.38 to 3.67
↑ z2 xz yz xy, ↓ yz xy        0.2007                    0.00      Fe |m| 2.25 to 3.48 Se |m| 0.00 to 0.30
↑ z2 xz yz xy, ↓ xz xy        0.2037                    0.00      Fe |m| 2.26 to 3.47 Se |m| 0.00 to 0.30
↑ z2 xz xy, ↓ z2 xz xy        1.1015                    0.00      Fe |m| 0.02 to 3.56
↑ xz yz xy, ↓ xz yz xy        1.1144                    0.00      Fe |m| 0.09 to 3.53

Occupation-matrix control in r²SCAN+U, polymorph S2, Fe with 5 electrons on two of the cell's six Fe ions, over which the whole cell's energy is shared, while the others start as they last ended: 5 of 5 starts converged (the shell has 1 high-spin filling), and the lowest 5 are listed
start                        above lowest (eV an ion)  gap (eV)  moments (μB)
↑ z2 xz yz xy, ↓ xy          0.0000                    0.00      Fe |m| 3.22 to 3.48 Se |m| 0.00 to 0.21
↑ xz yz xy, ↓ xz xy          0.0000                    0.00      Fe |m| 3.22 to 3.48 Se |m| 0.00 to 0.21
↑ z2 xz yz xy, ↓ yz          0.0039                    0.00      Fe |m| 3.22 to 3.48 Se |m| 0.00 to 0.20
↑ z2 xz yz x2-y2 xy, ↓ none  0.0638                    0.00      Fe |m| 3.40 to 3.59
↑ xz yz xy, ↓ yz xy          0.4764                    0.00      Fe |m| 1.85 to 3.47 Se |m| 0.00 to 0.28

The routes to the ground state at that U, polymorph S2. Each is named for its start, which the run is free to leave. The fillings tried have the nominal charge's count of electrons, or one within an electron of it. Where none of them beat the state that the search began with, an element's lowest filling is that state's
route                          E (eV)         gap (eV)  moments (μB)
lowest of all                  -165128.203    0.0       Fe +3.34,+3.48,+3.23,+3.35,+3.48,+3.22 Se |m| 0.00 to 0.21
each element's lowest filling  -165128.20296  0.0       Fe +3.34,+3.48,+3.23,+3.35,+3.48,+3.22 Se |m| 0.00 to 0.21
Our code's search              -165128.1955   0.0       Fe +3.35,+3.48,+3.23,+3.36,+3.48,+3.22 Se |m| 0.00 to 0.20
U-ramping                      not converged            none

Unlike fillings after relaxation of the cell and atoms in r²SCAN+U+D4, polymorph S2. The spin orders are calculated on filling 2
state      atoms  volume (Å³ an atom)  space group  E (eV)         gap (eV)  moments (μB)
filling 1  40     24.833               Pm           -165134.28308  0.0       Fe +3.48,+3.58,+3.41,+3.51,+3.56,+3.38 Se |m| 0.00 to 0.32
filling 2  40     24.896               P1           -165134.48955  0.0       Fe +3.55,+3.59,+3.72,+3.55,+3.59,+3.72
filling 3  40     24.855               P1           -165134.3849   0.0       Fe +3.51,+3.58,+3.43,+3.52,+3.57,+3.72 Se |m| 0.00 to 0.28

The same in HSE06+D4, polymorph S2
state      E (eV)         gap (eV)  moments (μB)
filling 2  -164902.39445  0.0       Fe +3.52,+3.50,+3.65,+3.53,+3.50,+3.65
filling 3  -164902.04247  0.0       Fe +3.46,+3.49,+3.34,+3.50,+3.49,+3.66 Se |m| 0.00 to 0.26
filling 1  -164901.67282  0.0       Fe +3.40,+3.48,+3.33,+3.40,+3.47,+3.32 Se |m| 0.00 to 0.20

The primitive cell to which the supercells and wavevectors below refer, and its spins, polymorph S2
a =   3.5658  -0.0046   0.0009  (Å; length 3.566)
b =  -0.0089  12.1867   0.0572  (Å; length 12.187)
c =   0.0199   5.2244  22.9410  (Å; length 23.528)
element  fractional position   moment (μB)
Fe       0.1405 0.1817 0.6272  +3.55
Fe       0.1300 0.2430 0.3514  +3.59
Fe       0.6281 0.2414 0.5087  +3.72
Fe       0.1094 0.6767 0.6345  +3.55
Fe       0.1186 0.7405 0.3544  +3.59
Fe       0.6177 0.7318 0.5120  +3.71

Collinear spin orders in r²SCAN+U, polymorph S2: the lowest 14 of 16, each against parallel spins in its own supercell (rows of the matrix on the primitive cell)
supercell    spins         above parallel (meV a primitive cell)  gap (eV)
100/010/001  uudddu        -101.724                               0.00
100/010/001  uddddu        -53.722                                0.00
100/010/001  uduuud        -18.450                                0.00
100/010/001  uduudu        -0.099                                 0.00
100/010/001  uddduu        9.664                                  0.00
100/010/001  uddudd        21.755                                 0.00
100/010/001  udddud        25.042                                 0.00
101/010/002  uduuuddudddu  25.711                                 0.00
101/011/002  uuuudddddduu  27.690                                 0.00
100/010/001  uuduud        35.026                                 0.00
100/010/001  uuuddu        40.973                                 0.00
101/010/002  uuuduudddudd  45.086                                 0.00
100/011/002  uuuududdddud  80.655                                 0.00
100/011/002  uuudddddduuu  97.942                                 0.00
